# Thermal conductivity of the lattice: SrMnAg2I8, polymorph F3

The DFT runs are in VASP (r²SCAN+rVV10).

The nominal charges in SrMnAg2I8 are Sr +2, Mn +4, Ag +1 and I -1.

Thermal conductivity of the lattice of polymorph F3, from three-phonon and isotope scattering in the learned potential (phono3py, relaxation times, with the terms between branches)
Polymorph F3's values are those of ordering F3-1 (P1, 48 atoms) alone. It stands for 100% of the weight at 300 K, which is its own and that of any other orderings that weren't calculated and are assigned to it. It is periodic, so disorder among the sites isn't included.
| T (K) | Mean over directions (W/(m K)) | Share from coherence between branches |
| --- | --- | --- |
| 100 | 0.288 | 50% |
| 200 | 0.242 | 70% |
| 300 | 0.227 | 79% |
| 600 | 0.211 | 89% |
| 900 | 0.205 | 92% |

At 300 K, in W/(m K)
| Mean | Error bar | Along a | Along b | Along c | Mean with 30 nm grains |
| --- | --- | --- | --- | --- | --- |
| 0.227 | ±0.020 | 0.305 | 0.237 | 0.147 | 0.224 |

Sources of the error bar of F3, added in quadrature
| Source | Arithmetic | Change (W/(m K)) |
| --- | --- | --- |
| Mesh, carried on to an endless one | (0.227 − 0.222)/(∛(72/36) − 1) | 0.019 |
| Range of the constants | 0.223 − 0.222 | 0.001 |
| The potential against DFT, in the particle part | 0.049 × (1.00²/0.97^3.5 − 1) | 0.006 |
| The potential against DFT, in the coherence | 0.178 × (1/√0.97 − 1) | 0.003 |

The conductivity of F3 by mesh, at 300 K in W/(m K)
| Run | Wave vectors | Of those, on the line through Γ along the cell's longest repeat | Along that repeat | Along a | Along b | Along c | Mean | Largest share of the particle part in one mode and its images |
| --- | --- | --- | --- | --- | --- | --- | --- | --- |
| Main | 72 | 2 | 0.139 | 0.305 | 0.237 | 0.147 | 0.227 | 1% |
| Second run | 108 | 3 | 0.145 | 0.303 | 0.237 | 0.152 | 0.228 | 1% |

Diffusivity κ/C and effusivity √(κC) of F3, from the mean conductivity and the harmonic heat capacity
| T (K) | κ (W/(m K)) | C (MJ/(m³ K)) | Diffusivity (mm²/s) | Effusivity (W √s/(m² K)) |
| --- | --- | --- | --- | --- |
| 100 | 0.288 | 1.03 | 0.279 | 540 |
| 300 | 0.227 | 1.16 | 0.196 | 510 |
| 600 | 0.211 | 1.17 | 0.181 | 500 |

The modes of F3 at 300 K, with medians weighted by the heat carried as particles
| Median frequency (THz) | Speed (km/s) | Lifetime (ps) | Mean free path (nm) |
| --- | --- | --- | --- |
| 0.8 | 0.57 | 2.0 | 1.1 |

Anharmonicity of F3
| T (K) | Width ÷ frequency, capped at 100%, mean by heat capacity | Heat capacity in overdamped modes | Anharmonic share of the rms force |
| --- | --- | --- | --- |
| 100 | 3.7% | 0.0% | 23% |
| 300 | 11.0% | 0.0% | 45% |
| 600 | 21.9% | 0.1% | 58% |

The potential's forces over r²SCAN+rVV10's (with 2 of the cell's spins up and 2 down, and U = 1.80 eV on Mn, from the calculation of U), in a shaken cell of F3
| Part | Ratio | Rms miss |
| --- | --- | --- |
| Harmonic | 0.97 | 5% |
| Anharmonic | 1.00 | 11% |

Limits and warnings
The bar is the mean's alone, and covers the mesh and the range of the third-order constants, and the potential's difference from DFT. It doesn't cover the harmonic supercell's size, four-phonon scattering, the shift of frequencies with temperature or defects, which may matter more.
The main mesh of F3 misses the sound waves that run straight along the cell's longest repeat. It gives 0.139 W/(m K) that way at 300 K, against 0.145 on 108 wave vectors, which include them, and the mean goes from 0.227 to 0.228. A mesh that is fine along that line and coarse across it can overstate those waves instead. The bar doesn't cover this, and the anisotropy and the course with temperature in that direction are no surer than these differences.
In F3 the modes' widths at 300 K average 11% of their frequencies, counting none as over 100%, and modes wider than their frequency hold 0.0% of the heat capacity. The theory takes the widths to be small, so the value is far rougher than its bar.
The potential has no spins, so magnetic order, its heat capacity and its coupling to the lattice are left out.
In F3 45% of the rms force at 300 K isn't harmonic, so its values at that temperature and above are rough.
No separate long-range electric term is added to the phonons, so the splitting of longitudinal from transverse optical modes is missing at Γ and rough near it.
The values are for a perfect crystal, and assume that the phase survives at each temperature.

Wall time and hardware
The test of anharmonicity, the third-order constants and phono3py's three runs, in the learned potential, for F3 (48 atoms in the cell): 994 s on one H100 and 20 CPU cores, both shared with up to five other calculations.
Three self-consistent points with forces in r²SCAN+rVV10 (VASP, without symmetry), for F3 (48 atoms in the cell): 62 min on 60 CPU cores.
The test of anharmonicity, the third-order constants and phono3py's three runs, in the learned potential, again for F3, with 108 wave vectors on the finest mesh: 1,711 s on one H100 and 20 CPU cores, both shared with up to five other calculations.

Further known sources of error: the mesh of k-points or wave vectors.
